# Molecular dynamics: survival, melting and thermal motion: Li4Fe2SnBr14, polymorph F2

The nominal charges in Li4Fe2SnBr14 are Li +1, Fe +3, Sn +4 and Br -1.

Heating polymorph F2 (ordering F2-1, which with any orderings that it stands in for has 100% of the weight at 300 K) at 20 K/ps and zero pressure in the learned potential (252 atoms, classical nuclei, and no surface, so a crystal superheats); ± is the standard error over runs, or half the step between readings if larger; sliding layers or chains would also count as lost order and as flow
run   mean order stays under 0.25 (K)  all atoms flow (K)  run ended (K)
1     960                              960                 1200, flowing
2     920                              1000                1160, flowing
3     880                              1000                1240, flowing
mean  920 ± 23                         987 ± 20

The melt less the crystal, both at 720 K; ± is from five blocks of 8 ps in all, doubled for their correlation, and leaves out slower swings of the melt, which may not have settled in so short a run
enthalpy, the heat of melting (meV/atom)  68 ± 8
change of volume (Å³/atom)                12.82 ± 0.59

A slab of the crystal beside its melt, which began as a third of the box, 40 ps at each temperature after 4 ps of settling; the rise is between the run's first and last 6 ps, so it misses what melted sooner and can be small where the slab has gone; ± is from the enthalpy's scatter, allowing for its correlation; only growth shows that a run is below the melting point, since a slab can stand this long above it
T (K)  enthalpy's rise (% of the heat of melting)  slab's atoms still in place, steadiest element (%)  melt on the lattice (%)
580    -5 ± 3                                      58                                                  3 to 2
660    7 ± 6                                       79                                                  3 to 5
730    10 ± 4                                      15                                                  2 to 2
800    39 ± 4                                      8                                                   5 to 3
870    24 ± 5                                      1                                                   1 to 2
950    39 ± 6                                      1                                                   2 to 2

Fixed temperatures, 50 ps each; ± is from five blocks; the enthalpy is from the crystal at rest; order is 1 at rest, and falls to 0 in a liquid but also where whole layers slide or groups turn; moves are over the last 40 ps, after settling; relaxed is the last frame at 0 K against the start
T set (K)  found (K)  enthalpy (meV/atom)  V (Å³/atom)     mean order  elements' order  atoms beyond 2 Å, 6 Å (%)  relaxed (meV/atom)
300        303        79.9 ± 0.4           26.099 ± 0.036  0.91        0.90 to 0.99     0, 0                       0.0
375        376        100.4 ± 1.1          26.433 ± 0.071  0.70        0.66 to 0.73     25, 0                      0.1
450        453        121.7 ± 1.8          26.606 ± 0.052  0.86        0.82 to 0.98     0, 0                       0.0
525        517        140.4 ± 2.0          26.921 ± 0.074  0.81        0.78 to 0.96     0, 0                       0.0
600        599        164.4 ± 1.8          27.222 ± 0.096  0.63        0.59 to 0.74     0, 0                       0.1

Straight lines through the runs set at 300, 375, 450, 525 and 600 K, against the temperatures found; within that range a part of the box shifted at 375 and 600 K
volume expansion (10⁻⁶/K)  140 ± 12
heat capacity (k/atom)     3.31 ± 0.07

Motion with no defects put in: the thermal factor B at 300 K, which is 8π² times an atom's variance along one direction, among those that kept to one site; and the moves from start to end of 40 ps at 600 K; D is an upper limit where under two atoms went 6 Å; at 600 K a fifth or more of every element lay over 0.7 Å from any starting site of that element once the last frame was relaxed
element  B (Å²)       atoms in B  atoms beyond 2 Å  beyond 6 Å  D (cm²/s)
Li       3.11 ± 0.07  48          0 of 48           0           not given
Fe       1.59 ± 0.05  24          0 of 24           0           not given
Br       1.68 ± 0.03  168         0 of 168          0           not given
Sn       1.25 ± 0.05  12          0 of 12           0           not given

Wall time and hardware
Molecular dynamics (heating, beside the melt, fixed temperatures, with vacancies) in the learned potential, 252 to 756 atoms, 690825 configurations: 1924 s on one NVIDIA H100 shared with up to 1 other run
